# A search for the easiest hydrolysis for F2-14: Mn5Co3F26

Its self-consistent runs, the preliminary ones and those for corrections included. Energies and band edges depend on the cutoff and k-points, and different programs and functionals share no zero
| Program | Functional | Cutoff (eV) | Cell | Å³/atom | k-points | Energy (eV) | Pressure (GPa) | Largest force (eV/Å) |
| --- | --- | --- | --- | --- | --- | --- | --- | --- |
| VASP | r2scan+rvv10 (spin) | 500 | Mn4F16 | 12.759 | 8 | −160.50794 |  | 0.4167 |
| VASP | r2scan+rvv10 (spin) | 600 | Mn4F16 | 11.637 | 6 | −160.60097 | −0.020 | 0.0167 |
| VASP | r2scan+rvv10 | 500 | Mn4F16 | 11.637 | 8 | −150.71320 |  | 0.6230 |
| VASP | r2scan+rvv10 (spin) | 500 | Mn4F16 | 11.637 | 8 | −160.61188 |  | 0.0432 |
| VASP | r2scan+rvv10 (spin) | 500 | Mn4F16 | 11.637 | 10 | −160.62402 |  | 0.0879 |
| VASP | r2scan+rvv10 (spin) | 500 | Mn4F16 | 11.637 | 8 | −160.61039 |  | 0.0365 |
| VASP | r2scan+rvv10 (spin) | 500 | Mn8F32 | 11.637 | 7 | −321.16891 |  | 0.0856 |
| VASP | r2scan+rvv10 (spin) | 500 | Mn4F16 | 11.637 | 11 | −160.61370 |  | 0.0407 |
| VASP | r2scan+rvv10 (spin) | 600 | Mn4F16 | 11.637 | 27 | −160.61209 | −0.062 | 0.0689 |
| VASP | r2scan+rvv10 (spin) | 500 | Co1F6Mn1 | 11.317 | 14 | −67.31991 |  | 0.3071 |
| VASP | r2scan+rvv10 (spin) | 600 | Co1F6Mn1 | 11.270 | 14 | −66.93527 | 0.104 | 0.0128 |
| VASP | r2scan+rvv10 (spin) | 600 | Co1F6Mn1 | 11.283 | 18 | −66.93738 | 0.001 | 0.0049 |
| VASP | r2scan+rvv10 | 500 | Co1F6Mn1 | 11.283 | 30 | −63.59828 |  | 1.2166 |
| VASP | r2scan+rvv10 (spin) | 500 | Co1F6Mn1 | 11.283 | 30 | −66.89870 |  | 0.0152 |
| VASP | r2scan+rvv10 (spin) | 500 | Co1F6Mn1 | 11.283 | 30 | −66.45992 |  | 0.8894 |
| VASP | r2scan+rvv10 (spin) | 500 | Co1F6Mn1 | 11.283 | 30 | −67.39042 |  | 0.1288 |
| VASP | r2scan+rvv10 (spin) | 500 | Co2F12Mn2 | 11.283 | 52 | −134.71378 |  | 0.1288 |
| VASP | r2scan+rvv10 (spin) | 500 | Co1F6Mn1 | 11.283 | 36 | −66.90143 |  | 0.0157 |
| VASP | r2scan+rvv10 (spin) | 500 | Co2F12Mn2 | 11.283 | 52 | −134.75014 |  | 0.1306 |
| VASP | r2scan+rvv10 (spin) | 500 | Co2F12Mn2 | 11.283 | 15 | −134.72156 |  | 0.3004 |
| VASP | r2scan+rvv10 (spin) | 500 | Co2F12Mn2 | 11.283 | 52 | −134.72108 |  | 0.2615 |
| VASP | r2scan+rvv10 (spin) | 500 | Co1F6Mn1 | 12.875 | 23 | −66.75743 |  | 0.9738 |
| VASP | r2scan+rvv10 (spin) | 500 | Co1F6Mn1 | 12.875 | 23 | −66.83354 |  | 0.7562 |
| VASP | r2scan+rvv10 (spin) | 500 | Co2F12Mn2 | 12.875 | 36 | −133.55981 |  | 0.9381 |
| VASP | r2scan+rvv10 (spin) | 500 | Co1F6Mn1 | 12.875 | 24 | −66.75858 |  | 0.9743 |
| VASP | r2scan+rvv10 (spin) | 500 | Co1F6Mn1 | 11.281 | 51 | −67.28013 |  | 0.2717 |
| VASP | r2scan+rvv10 (spin) | 500 | Co1F6Mn1 | 11.283 | 19 | −66.90094 |  | 0.0146 |
| VASP | r2scan+rvv10 (spin) | 500 | Co1F6Mn1 | 11.281 | 51 | −67.28376 |  | 0.3619 |
| VASP | r2scan+rvv10 (spin) | 500 | Co1F6Mn1 | 11.281 | 51 | −67.37059 |  | 0.2479 |
| VASP | r2scan+rvv10 (spin) | 500 | Co1F6Mn1 | 11.281 | 51 | −67.37201 |  | 0.2110 |
| VASP | r2scan+rvv10 (spin) | 600 | Co1F6Mn1 | 11.036 | 14 | −67.44081 | −0.118 | 0.0252 |
| VASP | r2scan+rvv10 | 600 | O1H2 | 650.000 | 1 | −15.06426 | −0.002 | 0.0012 |
| VASP | r2scan+rvv10 | 600 | O1H2 | 650.000 | 1 | −15.06427 | −0.002 | 0.0012 |
| VASP | r2scan+rvv10 | 600 | F1H1 | 975.000 | 1 | −9.02222 | 0.001 | 0.0004 |
| VASP | r2scan+rvv10 (spin) | 500 | Mn2F6 | 13.668 | 17 | −71.84267 |  | 0.0373 |
| VASP | r2scan+rvv10 (spin) | 600 | Mn2F6 | 12.468 | 24 | −71.87814 | 0.078 | 0.0159 |
| VASP | r2scan+rvv10 (spin) | 600 | Mn2F6 | 12.438 | 17 | −71.90157 | 0.036 | 0.0104 |
| VASP | r2scan+rvv10 (spin) | 600 | Mn2F6 | 12.438 | 68 | −71.89011 | 0.156 | 0.0786 |
| VASP | r2scan+rvv10 (spin) | 500 | Mn2F6 | 12.438 | 39 | −71.56630 |  | 1.0970 |
| VASP | r2scan+rvv10 (spin) | 500 | Mn2F6 | 12.438 | 39 | −71.88990 |  | 0.0442 |
| VASP | r2scan+rvv10 (spin) | 500 | Mn4F12 | 12.438 | 26 | −143.59040 |  | 0.4445 |
| VASP | r2scan+rvv10 (spin) | 500 | Mn2F6 | 12.438 | 44 | −71.88717 |  | 0.0787 |
| VASP | r2scan+rvv10 (spin) | 500 | Mn4F12 | 12.438 | 26 | −143.20035 |  | 0.9211 |
| VASP | r2scan+rvv10 (spin) | 500 | Mn4F12 | 12.438 | 25 | −143.50813 |  | 0.5038 |
| VASP | r2scan+rvv10 (spin) | 500 | Mn2F6 | 12.438 | 46 | −71.88680 |  | 0.0540 |
| VASP | r2scan+rvv10 (spin) | 500 | Mn4F12 | 12.438 | 25 | −143.50600 |  | 0.5406 |
| VASP | r2scan+rvv10 (spin) | 500 | Mn2F6 | 12.438 | 46 | −71.88729 |  | 0.0518 |
| VASP | r2scan+rvv10 (spin) | 600 | Mn2F6 | 11.717 | 17 | −71.80427 | −0.091 | 0.0144 |
| VASP | r2scan+rvv10 (spin) | 600 | Mn2F6 | 12.438 | 150 | −71.89260 | 0.149 | 0.0290 |
| VASP | r2scan+rvv10 (spin) | 500 | Co1H1O2 | 7.571 | 28 | −32.50948 |  | 1.8573 |
| VASP | r2scan+rvv10 (spin) | 600 | Co1H1O2 | 8.553 | 35 | −33.01757 | −0.004 | 0.0066 |
| VASP | r2scan+rvv10 (spin) | 600 | Co1H1O2 | 8.553 | 88 | −33.01748 | −0.021 | 0.0069 |
| VASP | r2scan+rvv10 | 500 | Co1H1O2 | 8.553 | 35 | −33.55993 |  | 1.7648 |
| VASP | r2scan+rvv10 (spin) | 500 | Co1H1O2 | 8.553 | 35 | −32.98248 |  | 0.0087 |
| VASP | r2scan+rvv10 (spin) | 500 | Co2H2O4 | 8.553 | 42 | −66.10674 |  | 0.3560 |
| VASP | r2scan+rvv10 (spin) | 500 | Co2H2O4 | 8.553 | 20 | −65.63013 |  | 0.3560 |
| VASP | r2scan+rvv10 (spin) | 500 | Co2H2O4 | 8.553 | 46 | −66.12524 |  | 0.3612 |
| VASP | r2scan+rvv10 (spin) | 500 | Co4H4O8 | 8.553 | 28 | −132.17976 |  | 0.3041 |
| VASP | r2scan+rvv10 (spin) | 500 | Co4H4O8 | 8.553 | 21 | −132.23043 |  | 0.3729 |
| VASP | r2scan+rvv10 | 600 | Co1H1O2 | 7.530 | 28 | −34.01407 | −0.303 | 0.0111 |
| VASP | r2scan+rvv10 | 600 | Co1H1O2 | 7.530 | 98 | −34.01354 | −0.325 | 0.0111 |
| VASP | r2scan+rvv10 (spin) | 500 | Co1H1O2 | 7.530 | 58 | −32.48007 |  | 2.1723 |
| VASP | r2scan+rvv10 (spin) | 500 | Co2H2O4 | 7.530 | 73 | −67.94159 |  | 0.0117 |
| VASP | r2scan+rvv10 (spin) | 500 | Co1H1O2 | 7.530 | 60 | −32.48059 |  | 2.1265 |
| VASP | r2scan+rvv10 (spin) | 500 | Co2H2O4 | 7.530 | 30 | −67.94289 |  | 0.0137 |
| VASP | r2scan+rvv10 (spin) | 500 | Co2H2O4 | 7.530 | 78 | −67.94186 |  | 0.0144 |
| VASP | r2scan+rvv10 (spin) | 600 | Co1H1O2 | 8.552 | 35 | −33.01748 | −0.028 | 0.0082 |
| VASP | r2scan+rvv10 (spin) | 600 | Co1H1O2 | 8.552 | 72 | −33.01740 | −0.021 | 0.0084 |
| VASP | r2scan+rvv10 (spin) | 500 | Mn2O4 | 9.216 | 24 | −67.52365 |  | 0.0808 |
| VASP | r2scan+rvv10 (spin) | 600 | Mn2O4 | 9.145 | 24 | −67.55967 | 0.190 | 0.0027 |
| VASP | r2scan+rvv10 (spin) | 600 | Mn2O4 | 9.145 | 84 | −67.56318 | 0.190 | 0.0009 |
| VASP | r2scan+rvv10 | 500 | Mn2O4 | 9.145 | 36 | −64.30268 |  | 0.3755 |
| VASP | r2scan+rvv10 (spin) | 500 | Mn2O4 | 9.145 | 36 | −67.52875 |  | 0.0042 |
| VASP | r2scan+rvv10 (spin) | 500 | Mn2O4 | 9.145 | 36 | −67.63208 |  | 0.0850 |
| VASP | r2scan+rvv10 (spin) | 500 | Mn4O8 | 9.145 | 20 | −135.22859 |  | 0.2879 |
| VASP | r2scan+rvv10 (spin) | 500 | Mn2O4 | 9.145 | 40 | −67.52808 |  | 0.0040 |
| VASP | r2scan+rvv10 (spin) | 500 | Mn4O8 | 9.145 | 30 | −135.19733 |  | 0.1274 |
| VASP | r2scan+rvv10 (spin) | 500 | Mn2O4 | 9.145 | 39 | −67.52843 |  | 0.0041 |
| VASP | r2scan+rvv10 (spin) | 500 | Mn4O8 | 9.145 | 26 | −135.25930 |  | 0.0928 |
| VASP | r2scan+rvv10 (spin) | 500 | Mn4O8 | 9.145 | 36 | −135.24292 |  | 0.0984 |
| VASP | r2scan+rvv10 (spin) | 500 | Mn2O4 | 9.145 | 46 | −67.52791 |  | 0.0040 |
| VASP | r2scan+rvv10 (spin) | 600 | Mn4O8 | 9.107 | 8 | −135.30202 | 0.198 | 0.0148 |
| VASP | r2scan+rvv10 (spin) | 600 | Mn2O4 | 9.145 | 84 | −67.66625 | −1.633 | 0.0807 |
